# The sliding calculation for S2: ZrBClO3

Its self-consistent runs, the preliminary ones and those for corrections included. Energies and band edges depend on the cutoff and k-points, and different programs and functionals share no zero
| Program | Functional | Cutoff (eV) | Cell | Å³/atom | k-points | Energy (eV) | Pressure (GPa) | Largest force (eV/Å) |
| --- | --- | --- | --- | --- | --- | --- | --- | --- |
| VASP | r2scan+rvv10 | 600 | Zr4B4O12Cl4 | 14.993 | 21 | −288.76458 | 0.083 | 0.0622 |
| VASP | r2scan+rvv10 | 600 | Zr4B4O12Cl4 | 15.394 | 26 | −288.57267 | 0.284 | 0.3529 |
| VASP | r2scan+rvv10 | 600 | Zr4B4O12Cl4 | 15.225 | 21 | −288.75981 | 0.012 | 0.0633 |
| VASP | r2scan+rvv10 | 600 | Zr4B4O12Cl4 | 15.991 | 26 | −288.64050 | 0.031 | 0.0946 |
| VASP | r2scan+rvv10 | 600 | Zr4B4O12Cl4 | 16.242 | 26 | −288.23480 | 0.641 | 0.6255 |
| VASP | r2scan+rvv10 | 600 | Zr4B4O12Cl4 | 17.167 | 26 | −288.52574 | 0.039 | 0.0711 |
| VASP | r2scan+rvv10 | 600 | Zr4B4O12Cl4 | 16.242 | 26 | −288.23854 | 0.640 | 0.6768 |
| VASP | r2scan+rvv10 | 600 | Zr4B4O12Cl4 | 17.167 | 26 | −288.53034 | 0.039 | 0.0712 |
| VASP | r2scan+rvv10 | 600 | Zr4B4O12Cl4 | 15.518 | 26 | −288.52941 | 0.347 | 0.2411 |
| VASP | r2scan+rvv10 | 600 | Zr4B4O12Cl4 | 16.187 | 26 | −288.61728 | 0.033 | 0.0764 |
| VASP | r2scan+rvv10 | 600 | Zr4B4O12Cl4 | 15.872 | 26 | −288.33992 | 0.527 | 0.5782 |
| VASP | r2scan+rvv10 | 600 | Zr4B4O12Cl4 | 16.797 | 26 | −288.56421 | 0.022 | 0.0785 |
| VASP | r2scan+rvv10 | 600 | Zr4B4O12Cl4 | 15.194 | 26 | −288.65003 | 0.185 | 0.3906 |
| VASP | r2scan+rvv10 | 600 | Zr4B4O12Cl4 | 15.629 | 26 | −288.68239 | 0.023 | 0.1709 |
| VASP | r2scan+rvv10 | 600 | Zr4B4O12Cl4 | 15.749 | 21 | −288.38531 | 0.497 | 0.4963 |
| VASP | r2scan+rvv10 | 600 | Zr4B4O12Cl4 | 16.658 | 21 | −288.57920 | 0.018 | 0.0693 |
| VASP | r2scan+rvv10 | 600 | Zr4B4O12Cl4 | 15.764 | 26 | −288.39669 | 0.473 | 0.4755 |
| VASP | r2scan+rvv10 | 600 | Zr4B4O12Cl4 | 16.655 | 26 | −288.57983 | 0.017 | 0.0727 |
| VASP | r2scan+rvv10 | 600 | Zr4B4O12Cl4 | 15.086 | 25 | −288.74847 | 0.067 | 0.1068 |
| VASP | r2scan+rvv10 | 600 | Zr4B4O12Cl4 | 17.723 | 21 | −288.51613 | −0.005 | 0.0848 |
| VASP | r2scan+rvv10 | 600 | Zr4B4O12Cl4 | 17.458 | 21 | −288.52378 | 0.018 | 0.0706 |
| VASP | r2scan+rvv10 | 600 | Zr4B4O12Cl4 | 16.190 | 26 | −288.60346 | 0.064 | 0.0713 |
| VASP | r2scan+rvv10 | 600 | Zr4B4O12Cl4 | 16.345 | 26 | −288.61092 | 0.025 | 0.0723 |
| VASP | r2scan+rvv10 | 600 | Zr4B4O12Cl4 | 17.202 | 26 | −288.54159 | 0.008 | 0.0790 |
| VASP | r2scan+rvv10 | 600 | Zr4B4O12Cl4 | 16.256 | 26 | −288.59731 | 0.060 | 0.0717 |
| VASP | r2scan+rvv10 | 600 | Zr4B4O12Cl4 | 16.402 | 26 | −288.60497 | 0.025 | 0.0713 |
| VASP | r2scan+rvv10 | 600 | Zr4B4O12Cl4 | 16.225 | 26 | −288.59989 | 0.063 | 0.0716 |
| VASP | r2scan+rvv10 | 600 | Zr4B4O12Cl4 | 16.376 | 26 | −288.60747 | 0.027 | 0.0724 |
| VASP | r2scan+rvv10 | 600 | Zr4B4O12Cl4 | 17.668 | 21 | −288.51837 | −0.001 | 0.0823 |
| VASP | r2scan+rvv10 | 600 | Zr4B4O12Cl4 | 17.451 | 21 | −288.52419 | 0.016 | 0.0702 |
